# A search for the first reaction for S1: Cs2SrRhCl7

Its self-consistent runs, the preliminary ones and those for corrections included. Energies and band edges depend on the cutoff and k-points, and different programs and functionals share no zero
| Program | Functional | Cutoff (eV) | Cell | Å³/atom | k-points | Energy (eV) | Pressure (GPa) | Largest force (eV/Å) |
| --- | --- | --- | --- | --- | --- | --- | --- | --- |
| VASP | r2scan+rvv10 (spin) | 500 | Cs6Rh4Cl18 | 29.242 | 3 | −397.19080 |  | 0.3957 |
| VASP | r2scan+rvv10 | 600 | Cs6Rh4Cl18 | 27.914 | 3 | −397.41655 | 0.009 | 0.0107 |
| VASP | r2scan+rvv10 | 600 | Cs6Rh4Cl18 | 27.914 | 10 | −397.41711 | 0.053 | 0.0110 |
| VASP | r2scan+rvv10 (spin) | 500 | Sr8Cs4Cl20 | 29.747 | 5 | −465.35392 |  | 0.0414 |
| VASP | r2scan+rvv10 | 600 | Sr8Cs4Cl20 | 28.901 | 3 | −465.44732 | 0.005 | 0.0069 |
| VASP | r2scan+rvv10 | 600 | Sr8Cs4Cl20 | 28.901 | 11 | −465.45145 | 0.061 | 0.0065 |
| VASP | r2scan+rvv10 | 600 | O1H2 | 650.000 | 1 | −15.06425 | −0.002 | 0.0013 |
| VASP | r2scan+rvv10 | 600 | O1H2 | 650.000 | 1 | −15.06427 | −0.002 | 0.0012 |
| VASP | r2scan+rvv10 (spin) | 500 | H24O12 | 7.553 | 6 | −189.25167 |  | 0.1471 |
| VASP | r2scan+rvv10 | 600 | H24O12 | 7.623 | 6 | −189.36414 | 0.038 | 0.0126 |
| VASP | r2scan+rvv10 | 600 | H24O12 | 7.623 | 16 | −189.36403 | −0.232 | 0.0126 |
| VASP | r2scan+rvv10 (spin) | 500 | H24O12 | 7.799 | 6 | −189.14530 |  | 0.1302 |
| VASP | r2scan+rvv10 | 600 | H24O12 | 7.701 | 6 | −189.29033 | 0.054 | 0.0072 |
| VASP | r2scan+rvv10 | 600 | H24O12 | 7.701 | 18 | −189.29000 | −0.189 | 0.0077 |
| VASP | r2scan+rvv10 (spin) | 500 | H8O4 | 6.227 | 12 | −63.04217 |  | 0.1829 |
| VASP | r2scan+rvv10 | 600 | H8O4 | 6.065 | 12 | −63.09342 | 0.128 | 0.0228 |
| VASP | r2scan+rvv10 | 600 | H8O4 | 6.065 | 40 | −63.09322 | −0.156 | 0.0229 |
| VASP | r2scan+rvv10 (spin) | 500 | Cs1Cl1 | 35.569 | 10 | −36.63192 |  | 0.0000 |
| VASP | r2scan+rvv10 | 600 | Cs1Cl1 | 34.076 | 8 | −36.64031 | 0.041 | 0.0000 |
| VASP | r2scan+rvv10 | 600 | Cs1Cl1 | 34.076 | 20 | −36.64027 | 0.075 | 0.0000 |
| VASP | r2scan+rvv10 (spin) | 500 | Sr2H8Cl4O4 | 13.396 | 10 | −143.14479 |  | 0.2036 |
| VASP | r2scan+rvv10 | 600 | Sr2H8Cl4O4 | 13.045 | 8 | −143.21586 | 0.018 | 0.0154 |
| VASP | r2scan+rvv10 | 600 | Sr2H8Cl4O4 | 13.045 | 32 | −143.21604 | −0.030 | 0.0162 |
| VASP | r2scan+rvv10 (spin) | 500 | Cs12Rh4Cl24 | 32.303 | 4 | −616.91311 |  | 0.0448 |
| VASP | r2scan+rvv10 | 600 | Cs12Rh4Cl24 | 31.208 | 3 | −617.08239 | 0.018 | 0.0074 |
| VASP | r2scan+rvv10 | 600 | Cs12Rh4Cl24 | 31.208 | 10 | −617.08356 | 0.064 | 0.0071 |
| VASP | r2scan+rvv10 (spin) | 500 | Cl8H8O4Sr4 | 16.731 | 8 | −222.75207 |  | 0.1644 |
| VASP | r2scan+rvv10 | 600 | Cl8H8O4Sr4 | 16.306 | 6 | −222.84019 | 0.035 | 0.0218 |
| VASP | r2scan+rvv10 | 600 | Cl8H8O4Sr4 | 16.306 | 18 | −222.84408 | 0.034 | 0.0212 |
| VASP | r2scan+rvv10 (spin) | 500 | Sr1H12Cl2O6 | 11.025 | 10 | −134.58483 |  | 0.1512 |
| VASP | r2scan+rvv10 | 600 | Sr1H12Cl2O6 | 10.267 | 6 | −134.72160 | 0.106 | 0.0218 |
| VASP | r2scan+rvv10 | 600 | Sr1H12Cl2O6 | 10.267 | 23 | −134.72235 | −0.016 | 0.0223 |
